# Phonons of ReO2 in DFT: TiRe6Si2O18

Calculated with VASP (r²SCAN+rVV10) and phonopy.

## The displacements

| Run | Atom | Displacement (Å) | Energy above the undisplaced cell (meV) | Restoring force over displacement (eV/Å²) | Electronic steps |
| --- | --- | --- | --- | --- | --- |
| 1 | O 1 | 0.0000 0.0105 0.0170 | 4.26 | 19.207 | 22 |
| 2 | O 1 | 0.0000 −0.0105 0.0170 | 4.11 | 16.504 | 26 |
| 3 | O 1 | 0.0173 −0.0101 0.0000 | 6.78 | 28.081 | 26 |
| 4 | Re 65 | 0.0000 0.0105 0.0170 | 8.18 | 37.299 | 43 |
| 5 | Re 65 | 0.0173 −0.0101 0.0000 | 9.00 | 40.202 | 36 |
| 6 | O 1 | 0.0000 −0.0105 −0.0170 | 5.11 | 19.235 | 19 |
| 7 | O 1 | 0.0000 0.0105 −0.0170 | 4.17 | 16.365 | 18 |
| 8 | O 1 | −0.0173 0.0101 0.0000 | 6.00 | 27.467 | 22 |
| 9 | Re 65 | 0.0000 −0.0105 −0.0170 | 8.42 | 37.446 | 31 |
| 10 | Re 65 | −0.0173 0.0101 0.0000 | 8.78 | 40.329 | 29 |

## The run that the report quotes

```
DAV:  23    -0.225439012832E+04   -0.15232E-04   -0.19813E-05 16104   0.121E-02    0.130E+00
DAV:  24    -0.225439013452E+04   -0.61957E-05   -0.25525E-06  9696   0.650E-03    0.131E+00
DAV:  25    -0.225438993494E+04    0.19958E-03   -0.22409E-04 20736   0.537E-02    0.782E-01
DAV:  26    -0.225438989954E+04    0.35401E-04   -0.73328E-04 20584   0.703E-02    0.618E-01
DAV:  27    -0.225438984910E+04    0.50434E-04   -0.14075E-04 19968   0.372E-02    0.416E-01
DAV:  28    -0.225438985914E+04   -0.10038E-04   -0.58841E-06 10456   0.751E-03    0.419E-01
DAV:  29    -0.225438985870E+04    0.44412E-06   -0.21782E-05 16720   0.144E-02
   1 F= -.22543899E+04 E0= -.22543064E+04  d E =-.167015E+00
```

```
  FREE ENERGIE OF THE ION-ELECTRON SYSTEM (eV)
  ---------------------------------------------------
  free  energy   TOTEN  =     -2254.38985870 eV

  energy  without entropy=    -2254.22284323  energy(sigma->0) =    -2254.30635096
 POSITION                                       TOTAL-FORCE (eV/Angst)
 -----------------------------------------------------------------------------------
      1.15746     -2.02800      9.51492        -0.009588      0.024196      0.018446
      1.15746     -2.02800     14.06551        -0.150222      0.073889      0.098741
      1.15746      3.60088      9.51492        -0.008348      0.018692      0.015831
      1.15746     -2.02800      4.96433        -0.005563      0.016586      0.014859
      5.98259     -2.02800      9.51492        -0.003442      0.015711      0.011782
      5.98259     -2.02800     14.06551        -0.000189      0.017736      0.015602
      5.98259     -7.65688      9.51492        -0.004422      0.014163      0.013335
      5.98259     -2.02800      4.96433        -0.006366      0.015787      0.013249
      1.25511     -0.78644     11.79021        -0.074470      0.084561      0.002959
      1.25511     -0.78644     16.34080         0.007543     -0.018559      0.012984
      1.25511     -0.78644      2.68903         0.006506     -0.014498      0.014139
      1.25511     -0.78644      7.23962         0.008651     -0.016996      0.014685
      6.08024     -0.78644     11.79021         0.008773     -0.013037      0.015659
      6.08024     -6.41532      7.23962         0.005441     -0.016256      0.014810
      6.08024     -6.41532     11.79021         0.007179     -0.015494      0.018381
      6.08024     -0.78644      7.23962         0.006130     -0.015722      0.014156
      3.57002     -0.78644     13.23803        -0.041359      0.001896     -0.010494
      3.57002     -6.41532      8.68744        -0.004181     -0.015048     -0.016063
      3.57002     -0.78644      4.13685         0.000948     -0.014408     -0.016357
      3.57002     -0.78644      8.68744        -0.006125     -0.014724     -0.017158
      8.39516     -6.41532      4.13685        -0.004837     -0.014492     -0.011803
      8.39516     -6.41532      8.68744        -0.000461     -0.009545     -0.006182
      8.39516     -6.41532     13.23803        -0.010987     -0.024427     -0.012174
      8.39516     -0.78644      8.68744        -0.006000     -0.015598     -0.013878
      3.66768     -2.02800     10.96273        -0.087722      0.032978      0.026553
      3.66768     -2.02800     15.51332         0.004594      0.014740     -0.013410
      3.66768     -2.02800      1.86155         0.007172      0.015963     -0.014250
      3.66768     -2.02800      6.41214         0.005519      0.014283     -0.011881
      8.49281     -2.02800     10.96273         0.005527      0.015239     -0.014546
      8.49281     -7.65688      6.41214         0.006818      0.016963     -0.014414
      8.49281     -7.65688     10.96273         0.013524      0.016278     -0.012849
      8.49281     -2.02800      6.41214         0.008451      0.017255     -0.017372
      1.15746     -3.60088     11.79021        -0.077064     -0.017970      0.013010
      1.15746      2.02800      7.23962        -0.008964     -0.021564      0.016033
      1.15746      2.02800     11.79021        -0.000078     -0.013866      0.011882
      1.15746     -3.60088      7.23962        -0.005571     -0.016169      0.012900
      5.98259     -3.60088     11.79021        -0.002599     -0.020859      0.014956
      5.98259     -3.60088     16.34080        -0.003664     -0.013286      0.015102
      5.98259     -3.60088      2.68903        -0.006663     -0.015176      0.014813
      5.98259     -3.60088      7.23962        -0.006660     -0.016791      0.013624
      1.25511     -4.84244      9.51492         0.002798      0.011798      0.014144
      1.25511      0.78644      4.96433         0.002278      0.016504      0.016130
      1.25511      0.78644      9.51492         0.009902      0.016082      0.012967
      1.25511      0.78644     14.06551         0.008209      0.011893      0.009629
      6.08024     -4.84244      9.51492         0.005913      0.014779      0.013506
      6.08024     -4.84244     14.06551         0.007428      0.014663      0.014471
      6.08024      0.78644      9.51492         0.011103      0.023125      0.015067
      6.08024     -4.84244      4.96433         0.008354      0.017187      0.015636
      3.57002     -4.84244     10.96273        -0.009507      0.022699     -0.017331
      3.57002      0.78644      6.41214        -0.013837      0.022517     -0.013392
      3.57002      0.78644     10.96273        -0.008423      0.015428     -0.014865
      3.57002     -4.84244      6.41214        -0.005435      0.017873     -0.014502
      8.39516     -4.84244     10.96273        -0.004501      0.015269     -0.011838
      8.39516     -4.84244     15.51332        -0.004210      0.017591     -0.014982
      8.39516     -4.84244      1.86155        -0.004868      0.015279     -0.014350
      8.39516     -4.84244      6.41214        -0.004919      0.016857     -0.014246
      3.66768     -3.60088     13.23803        -0.133465      0.086881     -0.031194
      3.66768      2.02800      8.68744         0.005360     -0.015382     -0.014647
      3.66768     -3.60088      4.13685         0.005172     -0.014069     -0.013943
      3.66768     -3.60088      8.68744         0.014058     -0.017063     -0.011221
      8.49281     -3.60088     13.23803         0.005949     -0.015653     -0.012212
      8.49281     -9.22976      8.68744         0.005845     -0.017471     -0.012983
      8.49281     -3.60088      4.13685         0.010021     -0.015057     -0.013353
      8.49281     -3.60088      8.68744         0.005069     -0.016281     -0.013627
      2.39529     -2.20101     12.51412         0.700426     -0.392017     -0.038160
      2.41257      3.41779      7.96353        -0.003242      0.015210     -0.000484
      2.41257     -2.21109      3.41294        -0.001837      0.009652      0.001752
      2.41257     -2.21109      7.96353        -0.010541     -0.002284      0.006854
      7.23770     -2.21109     12.51412        -0.006906      0.007902      0.003329
      7.23770     -7.83997      7.96353         0.000520      0.007493      0.003135
      7.23770     -2.21109      3.41294        -0.005419      0.014218      0.001938
      7.23770     -2.21109      7.96353        -0.000525      0.010059      0.007505
      4.82513     -0.60335     10.23883        -0.031997     -0.047481      0.017477
      4.82513     -6.23224      5.68824        -0.018830     -0.018098     -0.018841
      4.82513     -6.23224     10.23883        -0.003014     -0.001399      0.003940
      4.82513     -0.60335      5.68824        -0.003063     -0.004720     -0.002946
      0.00000     -0.60335      1.13765         0.000786     -0.007856     -0.000619
      0.00000     -0.60335      5.68824         0.000350     -0.009048      0.003586
      0.00000     -0.60335     10.23883        -0.053098     -0.011229     -0.065331
      0.00000     -0.60335     14.78941        -0.036473      0.014524      0.030671
      2.41257     -3.41779     10.23883         0.028749      0.041748      0.011072
      2.41257     -3.41779     14.78941         0.060688     -0.013257     -0.074593
      2.41257      2.21109     10.23883         0.000764     -0.005872      0.003339
      2.41257     -3.41779      5.68824         0.001821     -0.008743     -0.003753
      7.23770     -3.41779     10.23883         0.000321     -0.011235     -0.001374
      7.23770     -3.41779     14.78941        -0.001998     -0.007773     -0.007081
      7.23770     -9.04668     10.23883        -0.000037     -0.012684     -0.007558
      7.23770     -3.41779      5.68824         0.000746     -0.009702     -0.001494
      4.82513     -5.02553     12.51412        -0.045055      0.055562      0.007165
      4.82513      0.60335      7.96353         0.000543      0.006929     -0.004959
      4.82513      0.60335     12.51412        -0.007765     -0.010756      0.001421
      4.82513     -5.02553      7.96353        -0.003408      0.006637     -0.000837
      0.00000      0.60335     12.51412        -0.043676      0.058819      0.014368
      0.00000      0.60335     17.06471        -0.000454      0.008520     -0.002532
      0.00000      0.60335      3.41294        -0.003432     -0.011561     -0.005380
      0.00000      0.60335      7.96353        -0.000473      0.010561     -0.000133
 -----------------------------------------------------------------------------------
    total drift:                                0.000617     -0.008877     -0.001288
```

## Frequencies at the wave vectors that the supercell holds, in THz

(−0.250, −0.250, 0.500): 3.54 3.69 4.04 4.56 5.72 5.81 6.20 6.36 6.46 7.28 7.61 7.65 9.85 10.10 10.50 10.57 11.05 11.08 12.37 12.49 14.78 15.11 15.62 15.67 16.39 16.56 16.96 17.11 20.89 20.99 21.74 21.77 22.37 22.46 23.03 23.24

(0.000, 0.500, 0.000): 3.97 3.97 4.73 4.73 5.40 5.40 6.25 6.25 7.17 7.17 7.19 7.19 9.45 9.45 10.46 10.46 11.13 11.13 12.60 12.60 14.99 14.99 15.47 15.47 16.67 16.67 17.52 17.52 21.76 21.76 21.79 21.79 22.48 22.48 22.54 22.54

(0.500, 0.000, 0.000): 4.07 4.07 4.32 4.32 5.20 5.20 6.07 6.07 6.94 6.94 8.13 8.13 9.20 9.20 11.05 11.05 11.36 11.36 12.09 12.09 15.58 15.58 15.96 15.96 16.20 16.20 16.55 16.55 21.07 21.07 21.53 21.53 22.71 22.71 23.60 23.60

(0.500, 0.500, 0.000): 4.44 4.44 4.44 4.44 5.63 5.63 5.63 5.63 7.14 7.14 7.14 7.14 10.04 10.04 10.04 10.04 11.85 11.85 11.85 11.85 15.50 15.50 15.50 15.50 16.38 16.38 16.38 16.38 21.29 21.29 21.29 21.29 23.29 23.29 23.29 23.29
